# Thermodynamic integration for S1: TiRe6Si2O18

Its self-consistent runs, the preliminary ones and those for corrections included. Energies and band edges depend on the cutoff and k-points, and different programs and functionals share no zero
| Program | Functional | Cutoff (eV) | Cell | Å³/atom | k-points | Energy (eV) | Pressure (GPa) | Largest force (eV/Å) |
| --- | --- | --- | --- | --- | --- | --- | --- | --- |
| VASP | r2scan+rvv10 | 600 | Ti1Re6Si2O18 | 9.521 | 18 | −516.74564 | −0.216 | 0.0720 |
| VASP | r2scan+rvv10 | 600 | Ti1Re6Si2O18 | 9.937 | 26 | −511.53627 | −6.852 | 7.2975 |
| VASP | r2scan+rvv10 | 600 | Ti2Re12Si4O36 | 9.687 | 10 | −1021.30923 | 0.496 | 8.4883 |
| VASP | r2scan+rvv10 | 600 | Ti1Re6Si2O18 | 15.946 | 26 | −493.09957 | −10.755 | 9.9583 |
| VASP | r2scan+rvv10 | 600 | Ti2Re12Si4O36 | 10.043 | 10 | −1017.28102 | −4.439 | 7.5446 |
| VASP | r2scan+rvv10 | 600 | Ti1Re6Si2O18 | 9.431 | 26 | −513.22115 | 8.567 | 5.4142 |
| VASP | r2scan+rvv10 | 600 | Ti2Re12Si4O36 | 10.767 | 10 | −999.63956 | −5.958 | 8.6737 |
| VASP | r2scan+rvv10 | 600 | Ti1Re6Si2O18 | 10.389 | 26 | −508.34040 | −15.815 | 6.2063 |
| VASP | r2scan+rvv10 | 600 | Ti2Re12Si4O36 | 10.321 | 10 | −1012.87688 | −10.564 | 7.9600 |
| VASP | r2scan+rvv10 | 600 | Ti1Re6Si2O18 | 9.588 | 26 | −510.68220 | 3.444 | 7.0792 |
| VASP | r2scan+rvv10 | 600 | Ti2Re12Si4O36 | 9.790 | 10 | −1006.77168 | 10.203 | 10.4032 |
| VASP | r2scan+rvv10 | 600 | Ti1Re6Si2O18 | 9.371 | 26 | −515.20513 | 6.538 | 4.3519 |
| VASP | r2scan+rvv10 | 600 | Ti2Re12Si4O36 | 9.444 | 10 | −1014.74939 | 14.087 | 10.7975 |
| VASP | r2scan+rvv10 | 600 | Ti1Re6Si2O18 | 10.040 | 26 | −507.14991 | −5.561 | 6.6712 |
